# Thermal expansion and heat capacity: ZnFeNiI6, polymorph S188

The nominal charges in ZnFeNiI6 are Zn +2, Fe +2, Ni +2 and I -1.

Thermal expansion and heat capacity of polymorph S188, from harmonic phonons in the learned potential
| At 300 K | Value | Error bar | The bar covers |
| --- | --- | --- | --- |
| Volume expansion, first order (10⁻⁶/K) | 70.2 | ±4.6 | supercell, mesh and strain; the two theories; the overall force ratio to DFT |
| Volume expansion, quasi-harmonic over volume (10⁻⁶/K) | 74.5 | ±4.5 | the two theories; the fit's range; the overall force ratio to DFT |
| Grüneisen parameter, αBV/Cv | 0.97 | ±0.07 | supercell, mesh and strain; the two theories; the overall force ratio to DFT |
| Cp (J/(K mol of atoms)) | 24.85 | ±0.07 | supercell, mesh and strain; the expansion's bar |
| Vibrational entropy (J/(K mol of atoms)) | 45.92 | ±0.12 | supercell, mesh and strain; the overall force ratio to DFT |
| Static bulk modulus (GPa) | 17.7 | ±0.2 | supercell, mesh and strain; the overall force ratio to DFT |
| Bulk modulus, quasi-harmonic over volume (GPa) | 15.0 | ±0.3 | the fit's range; the overall force ratio to DFT |
| Cp (J/(g K)) | 0.238 | ±0.001 | supercell, mesh and strain; the expansion's bar |
| Debye temperature of the hot limit, from the mean square frequency (K) | 214 | not calculated | nothing |

Linear expansion of S188 at 300 K, to first order (10⁻⁶/K)
| Run | Along a | Along b | Along c | Least principal value | Middle | Greatest |
| --- | --- | --- | --- | --- | --- | --- |
| Main | 15.1 | 17.8 | 35.2 | 15.1 | 15.7 | 39.3 |
| Repeated with other settings | 14.7 | 18.1 | 36.9 | 14.7 | 16.4 | 40.5 |

Against temperature
| T (K) | Volume expansion, first order (10⁻⁶/K) | Volume expansion, quasi-harmonic over volume (10⁻⁶/K) | Cp, first order (J/(g K)) | Bulk modulus, quasi-harmonic over volume (GPa) |
| --- | --- | --- | --- | --- |
| 100 | 61.7 | 63.6 | 0.196 | 16.6 |
| 200 | 68.6 | 71.9 | 0.229 | 15.8 |
| 300 | 70.2 | 74.5 | 0.238 | 15.0 |
| 400 | 70.7 | 75.9 | 0.242 | 14.3 |
| 600 | 71.1 | 77.1 | 0.247 | 12.9 |

Sources of the error bar on the first-order volume expansion of S188, added in quadrature
| Source | Arithmetic | Change (10⁻⁶/K) |
| --- | --- | --- |
| supercell, mesh and strain | 71.61 − 70.16 | 1.45 |
| the two theories | 74.49 − 70.16 | 4.33 |
| the overall force ratio to DFT | 70.16 × (1.01²/1.03 − 1) | −0.67 |

Limits and warnings
No bar covers anharmonicity beyond the quasi-harmonic level or the functional's error. The test against DFT enters only as overall ratios of the forces in a fixed cell, and strains nothing, so the potential's error can be far over these bars, most of all in the bulk modulus.
The potential has no spins, so magnetic order, its heat capacity and its coupling to the lattice are left out.
In S188 43% of the rms force at 600 K isn't harmonic, so its values at that temperature and above are rough.
No separate long-range electric term is added to the phonons, so the splitting of longitudinal from transverse optical modes is missing at Γ and rough near it.
Values above room temperature assume that the phase survives.

Wall time and hardware
The relaxation and the phonons at rest, under strain and at each volume, with their tests, in the learned potential, for S188 (18 atoms in the cell): 6 s on one H100 and 20 CPU cores, both shared with up to five other calculations.
